# Thermodynamic integration for Ga: MgGa2Ge20

Its self-consistent runs, the preliminary ones and those for corrections included. Energies and band edges depend on the cutoff and k-points, and different programs and functionals share no zero
| Program | Functional | Cutoff (eV) | Cell | Å³/atom | k-points | Energy (eV) | Pressure (GPa) | Largest force (eV/Å) |
| --- | --- | --- | --- | --- | --- | --- | --- | --- |
| VASP | r2scan+rvv10 | 600 | Ga4 | 18.925 | 108 | −43.91441 | 0.171 | 0.0222 |
| VASP | r2scan+rvv10 | 600 | Ga32 | 19.237 | 20 | −344.80130 | 1.748 | 1.6933 |
| VASP | r2scan+rvv10 | 600 | Ga24 | 18.554 | 26 | −263.09355 | 1.606 | 0.8371 |
| VASP | r2scan+rvv10 | 600 | Ga24 | 18.829 | 26 | −258.23171 | 2.207 | 1.3036 |
| VASP | r2scan+rvv10 | 600 | Ga24 | 19.067 | 26 | −261.60148 | 1.250 | 1.6851 |
| VASP | r2scan+rvv10 | 600 | Ga32 | 20.511 | 20 | −343.92254 | −1.120 | 1.7389 |
| VASP | r2scan+rvv10 | 600 | Ga24 | 19.641 | 26 | −262.14512 | −1.047 | 1.4858 |
| VASP | r2scan+rvv10 | 600 | Ga24 | 19.790 | 26 | −261.42634 | −0.317 | 1.6132 |
| VASP | r2scan+rvv10 | 600 | Ga24 | 19.269 | 26 | −262.44671 | −0.251 | 1.2263 |
| VASP | r2scan+rvv10 | 600 | Ga32 | 20.057 | 20 | −344.68766 | −0.922 | 1.7205 |
| VASP | r2scan+rvv10 | 600 | Ga24 | 19.598 | 26 | −262.70707 | −1.502 | 0.9472 |
| VASP | r2scan+rvv10 | 600 | Ga24 | 19.180 | 26 | −262.71082 | 0.000 | 0.5960 |
| VASP | r2scan+rvv10 | 600 | Ga24 | 19.038 | 26 | −262.17276 | 0.845 | 1.4702 |
| VASP | r2scan+rvv10 | 600 | Ga32 | 18.791 | 20 | −350.30205 | 1.206 | 0.9718 |
| VASP | r2scan+rvv10 | 600 | Ga24 | 19.341 | 26 | −258.17598 | 0.758 | 1.6988 |
| VASP | r2scan+rvv10 | 600 | Ga24 | 20.095 | 26 | −262.29380 | −2.427 | 0.9420 |
| VASP | r2scan+rvv10 | 600 | Ga24 | 21.001 | 26 | −257.99327 | −2.643 | 1.1733 |
| VASP | r2scan+rvv10 | 600 | Ga32 | 19.743 | 20 | −344.47278 | −0.333 | 1.3026 |
| VASP | r2scan+rvv10 | 600 | Ga24 | 20.111 | 26 | −258.54017 | −1.361 | 1.2795 |
